# Phonons of CaTa2Tl2O7 in DFT: K2NaCa6Ta6Tl2CuO24

Calculated with VASP (r²SCAN+rVV10) and phonopy.

## The displacements

| Run | Atom | Displacement (Å) | Energy above the undisplaced cell (meV) | Restoring force over displacement (eV/Å²) | Electronic steps |
| --- | --- | --- | --- | --- | --- |
| 1 | O 1 | 0.0000 0.0000 −0.0200 | 0.44 | 3.477 | 12 |
| 2 | O 1 | 0.0000 0.0178 0.0090 | 1.39 | 5.874 | 12 |
| 3 | O 1 | 0.0195 −0.0044 0.0000 | 4.28 | 21.136 | 12 |
| 4 | O 9 | 0.0000 0.0000 −0.0200 | 0.63 | 3.452 | 12 |
| 5 | O 9 | 0.0000 0.0178 0.0090 | 0.92 | 5.055 | 12 |
| 6 | O 9 | 0.0195 −0.0044 0.0000 | 5.37 | 25.692 | 12 |
| 7 | O 17 | 0.0000 0.0000 −0.0200 | 2.37 | 15.945 | 12 |
| 8 | O 17 | 0.0000 0.0178 0.0090 | 5.35 | 26.261 | 12 |
| 9 | O 17 | 0.0195 −0.0044 0.0000 | 1.32 | 6.631 | 12 |
| 10 | O 25 | 0.0000 0.0000 −0.0200 | 2.49 | 15.866 | 12 |
| 11 | O 25 | 0.0000 0.0178 0.0090 | 2.70 | 9.485 | 12 |
| 12 | O 25 | 0.0195 −0.0044 0.0000 | 1.16 | 6.939 | 12 |
| 13 | O 33 | 0.0000 0.0000 −0.0200 | 2.85 | 18.683 | 12 |
| 14 | O 33 | 0.0000 0.0178 0.0090 | 2.79 | 8.592 | 12 |
| 15 | O 33 | 0.0195 −0.0044 0.0000 | 1.47 | 8.632 | 12 |
| 16 | O 41 | 0.0000 0.0000 −0.0200 | 1.27 | 7.778 | 12 |
| 17 | O 41 | 0.0000 0.0178 0.0090 | 1.94 | 8.285 | 12 |
| 18 | O 41 | 0.0195 −0.0044 0.0000 | 3.52 | 18.020 | 12 |
| 19 | O 49 | 0.0000 0.0000 −0.0200 | 2.99 | 18.710 | 12 |
| 20 | O 49 | 0.0000 0.0178 0.0090 | 2.80 | 8.588 | 12 |
| 21 | O 49 | 0.0195 −0.0044 0.0000 | 1.62 | 8.819 | 12 |
| 22 | Ca 57 | 0.0000 0.0000 −0.0200 | 1.58 | 8.340 | 12 |
| 23 | Ca 57 | 0.0000 0.0178 0.0090 | 2.02 | 9.553 | 12 |
| 24 | Ca 57 | 0.0195 −0.0044 0.0000 | 1.58 | 8.337 | 12 |
| 25 | Ta 65 | 0.0000 0.0000 −0.0200 | 7.64 | 28.437 | 12 |
| 26 | Ta 65 | 0.0000 0.0178 0.0090 | 5.57 | 30.002 | 12 |
| 27 | Ta 65 | 0.0195 −0.0044 0.0000 | 6.99 | 35.850 | 12 |
| 28 | Ta 73 | 0.0000 0.0000 −0.0200 | 7.86 | 28.371 | 12 |
| 29 | Ta 73 | 0.0000 0.0178 0.0090 | 4.85 | 30.541 | 12 |
| 30 | Ta 73 | 0.0195 −0.0044 0.0000 | 6.63 | 34.867 | 12 |
| 31 | Tl 81 | 0.0000 0.0000 −0.0200 | 0.11 | 2.029 | 12 |
| 32 | Tl 81 | 0.0000 0.0178 0.0090 | 0.62 | 3.181 | 12 |
| 33 | Tl 81 | 0.0195 −0.0044 0.0000 | 0.67 | 2.657 | 12 |
| 34 | Tl 89 | 0.0000 0.0000 −0.0200 | 0.09 | 2.027 | 12 |
| 35 | Tl 89 | 0.0000 0.0178 0.0090 | 0.55 | 3.199 | 12 |
| 36 | Tl 89 | 0.0195 −0.0044 0.0000 | 0.70 | 3.661 | 12 |
| 37 | O 1 | 0.0000 0.0000 0.0200 | 0.88 | 3.393 | 12 |
| 38 | O 1 | 0.0000 −0.0178 −0.0090 | 0.85 | 5.605 | 12 |
| 39 | O 1 | −0.0195 0.0044 0.0000 | 4.52 | 23.155 | 12 |
| 40 | O 9 | 0.0000 0.0000 0.0200 | 0.69 | 3.393 | 12 |
| 41 | O 9 | 0.0000 −0.0178 −0.0090 | 1.09 | 5.244 | 12 |
| 42 | O 9 | −0.0195 0.0044 0.0000 | 5.43 | 28.587 | 12 |
| 43 | O 17 | 0.0000 0.0000 0.0200 | 4.08 | 16.531 | 12 |
| 44 | O 17 | 0.0000 −0.0178 −0.0090 | 5.36 | 27.538 | 12 |
| 45 | O 17 | −0.0195 0.0044 0.0000 | 1.30 | 6.684 | 12 |
| 46 | O 25 | 0.0000 0.0000 0.0200 | 3.94 | 16.519 | 12 |
| 47 | O 25 | 0.0000 −0.0178 −0.0090 | 1.03 | 9.393 | 12 |
| 48 | O 25 | −0.0195 0.0044 0.0000 | 1.56 | 6.881 | 12 |
| 49 | O 33 | 0.0000 0.0000 0.0200 | 4.47 | 18.188 | 12 |
| 50 | O 33 | 0.0000 −0.0178 −0.0090 | 0.61 | 8.660 | 12 |
| 51 | O 33 | −0.0195 0.0044 0.0000 | 1.97 | 8.810 | 12 |
| 52 | O 41 | 0.0000 0.0000 0.0200 | 1.72 | 7.458 | 12 |
| 53 | O 41 | 0.0000 −0.0178 −0.0090 | 1.35 | 8.422 | 12 |
| 54 | O 41 | −0.0195 0.0044 0.0000 | 3.69 | 18.269 | 12 |
| 55 | O 49 | 0.0000 0.0000 0.0200 | 4.34 | 18.210 | 12 |
| 56 | O 49 | 0.0000 −0.0178 −0.0090 | 0.61 | 8.678 | 12 |
| 57 | O 49 | −0.0195 0.0044 0.0000 | 1.83 | 8.653 | 12 |
| 58 | Ca 57 | 0.0000 0.0000 0.0200 | 1.76 | 8.610 | 12 |
| 59 | Ca 57 | 0.0000 −0.0178 −0.0090 | 1.75 | 9.512 | 12 |
| 60 | Ca 57 | −0.0195 0.0044 0.0000 | 1.69 | 8.241 | 12 |
| 61 | Ta 65 | 0.0000 0.0000 0.0200 | 3.72 | 28.630 | 12 |
| 62 | Ta 65 | 0.0000 −0.0178 −0.0090 | 6.29 | 29.611 | 12 |
| 63 | Ta 65 | −0.0195 0.0044 0.0000 | 7.81 | 38.478 | 12 |
| 64 | Ta 73 | 0.0000 0.0000 0.0200 | 3.48 | 28.618 | 12 |
| 65 | Ta 73 | 0.0000 −0.0178 −0.0090 | 6.99 | 28.978 | 12 |
| 66 | Ta 73 | −0.0195 0.0044 0.0000 | 7.60 | 36.588 | 12 |
| 67 | Tl 81 | 0.0000 0.0000 0.0200 | 0.68 | 2.161 | 12 |
| 68 | Tl 81 | 0.0000 −0.0178 −0.0090 | 0.65 | 3.384 | 12 |
| 69 | Tl 81 | −0.0195 0.0044 0.0000 | 0.38 | 2.819 | 12 |
| 70 | Tl 89 | 0.0000 0.0000 0.0200 | 0.70 | 2.174 | 12 |
| 71 | Tl 89 | 0.0000 −0.0178 −0.0090 | 0.72 | 3.403 | 12 |
| 72 | Tl 89 | −0.0195 0.0044 0.0000 | 0.68 | 3.458 | 12 |

## The run that the report quotes

```
DAV:   6    -0.233002008926E+04    0.26875E-02   -0.82132E-03  1888   0.327E-01    0.266E-01
DAV:   7    -0.233002034655E+04   -0.25729E-03   -0.11735E-02  1712   0.282E-01    0.473E-01
DAV:   8    -0.233001986175E+04    0.48480E-03   -0.18805E-03  1680   0.168E-01    0.160E-01
DAV:   9    -0.233001987011E+04   -0.83633E-05   -0.13770E-03  1528   0.809E-02    0.313E-02
DAV:  10    -0.233001987722E+04   -0.71049E-05   -0.89680E-05  1512   0.292E-02    0.406E-02
DAV:  11    -0.233001986224E+04    0.14983E-04   -0.26841E-05  1328   0.210E-02    0.115E-02
DAV:  12    -0.233001986084E+04    0.14008E-05   -0.21562E-05  1288   0.129E-02
   1 F= -.23300199E+04 E0= -.23300199E+04  d E =-.133590E-37
```

```
  FREE ENERGIE OF THE ION-ELECTRON SYSTEM (eV)
  ---------------------------------------------------
  free  energy   TOTEN  =     -2330.01986084 eV

  energy  without entropy=    -2330.01986084  energy(sigma->0) =    -2330.01986084
 POSITION                                       TOTAL-FORCE (eV/Angst)
 -----------------------------------------------------------------------------------
      3.86441      1.78169      1.34596         0.044666      0.003440     -0.013961
      3.86441      7.18449      1.34596         0.001834     -0.006602     -0.011328
      3.86441      1.78169     -4.13220         0.002474     -0.006987     -0.011864
      3.86441      7.18449     -4.13220         0.004074     -0.004364     -0.010978
      8.07955      0.91972     -6.87128        -0.012806      0.004078     -0.018399
      8.07955      6.32252      4.08504        -0.005258      0.007540     -0.011889
      8.07955      0.91972     -1.39312        -0.009157     -0.000488     -0.004686
      8.07955      6.32252     -1.39312        -0.009906      0.004122     -0.010419
      3.86441      3.62112     -6.87128        -0.000360      0.005085      0.000271
      3.86441      9.02392      4.08504         0.006034      0.001528     -0.002538
      3.86441      3.62112     -1.39312        -0.000496      0.004161     -0.003735
      3.86441      9.02392     -1.39312         0.005357      0.001541     -0.000984
      8.07955     -0.91972     -9.61036        -0.414719      0.085605      0.011904
      8.07955      4.48309      1.34596         0.000260     -0.008158     -0.000532
      8.07955     -0.91972     -4.13220        -0.006276     -0.006199     -0.001783
      8.07955      4.48309     -4.13220        -0.002433      0.001990     -0.001090
      2.18023      0.32377     -5.88089         0.005897      0.016554     -0.037265
      2.18023      5.72657     -5.88089         0.004405      0.020100     -0.038910
      2.18023      0.32377     -0.40273         0.022099      0.000438     -0.062629
      2.18023      5.72657     -0.40273         0.004151      0.019804     -0.040071
      9.76374      2.37763     -8.61997        -0.009567     -0.014774     -0.042393
      9.76374      7.78044      2.33635        -0.005961     -0.015084     -0.040837
      9.76374      2.37763     -3.14181        -0.006194     -0.016942     -0.039571
      9.76374      7.78044     -3.14181        -0.051942      0.024449     -0.054093
      2.18023     -0.32376     -8.61997         0.026926     -0.049247     -0.017515
      2.18023      5.07904      2.33635         0.006702     -0.024971     -0.035386
      2.18023     -0.32376     -3.14181         0.006439     -0.029294     -0.037732
      2.18023      5.07904     -3.14181         0.005047     -0.026703     -0.038244
      9.76374      3.02517     -5.88089        -0.007192      0.030514     -0.032372
      9.76374      8.42797      5.07543        -0.047906      0.051188     -0.011607
      9.76374      3.02517     -0.40273        -0.006923      0.028286     -0.032858
      9.76374      8.42797     -0.40273        -0.009278      0.032023     -0.027461
      1.53316      2.92151      0.12062         0.018917     -0.013800     -0.062087
      1.53316      8.32431      0.12062         0.003522     -0.043297     -0.038655
      1.53316      2.92151     -5.35754         0.003526     -0.039180     -0.039259
      1.53316      8.32431     -5.35754         0.006747     -0.045542     -0.044046
     10.41080     -0.22011     -8.09662        -0.059753      0.036128     -0.063951
     10.41080      5.18270      2.85970        -0.006770      0.038148     -0.043395
     10.41080     -0.22011     -2.61846        -0.009653      0.041687     -0.045137
     10.41080      5.18270     -2.61846        -0.007689      0.034760     -0.042058
      0.00000      0.91605     -9.78296         0.018163      0.000923     -0.012391
      0.00000      6.31885      1.17336        -0.002787     -0.008702     -0.012019
      0.00000      0.91605     -4.30480        -0.003278     -0.010422     -0.010421
      0.00000      6.31885     -4.30480        -0.002162     -0.012114     -0.012047
      0.00000      4.48676     -7.04388        -0.007847      0.012905     -0.009051
      0.00000      9.88956      3.91244        -0.006459      0.003201     -0.019253
      0.00000      4.48676     -1.56572        -0.010101      0.010554     -0.011593
      0.00000      9.88956     -1.56572        -0.003051      0.002315     -0.000352
     10.41080      0.22011      0.12062        -0.054363     -0.048813     -0.021245
     10.41080      5.62292      0.12062        -0.006248     -0.047802     -0.030933
     10.41080      0.22011     -5.35754        -0.007746     -0.042522     -0.032930
     10.41080      5.62292     -5.35754        -0.009753     -0.046568     -0.038973
      1.53316      2.48129     -8.09662         0.019148      0.066154     -0.014253
      1.53316      7.88409      2.85970         0.004003      0.040197     -0.038372
      1.53316      2.48129     -2.61846         0.006363      0.044342     -0.040819
      1.53316      7.88409     -2.61846         0.006840      0.037818     -0.035202
      0.00000      4.02431      1.56507         0.000813     -0.040299     -0.005012
      0.00000      9.42711      1.56507         0.003918     -0.004460     -0.003265
      0.00000      4.02431     -3.91309         0.004337     -0.006008     -0.003656
      0.00000      9.42711     -3.91309        -0.006371      0.050703     -0.010118
      0.00000      1.37850     -6.65217        -0.005430      0.002887     -0.036546
      0.00000      6.78130     -6.65217         0.000078      0.006753     -0.002782
      0.00000      1.37850     -1.17401        -0.009149     -0.004167      0.052911
      0.00000      6.78130     -1.17401         0.000068      0.007487     -0.004413
      9.87146     -1.34788     -9.60154         0.755500     -0.199861      0.104948
      9.89096      4.05051      1.35478         0.018960     -0.023139      0.097533
      9.89096     -1.35229     -4.12338         0.025569     -0.030933      0.097051
      9.89096      4.05051     -4.12338         0.019262     -0.021906      0.099870
      2.05300      4.05369     -6.86246        -0.013044      0.010198      0.086087
      2.05300      9.45650      4.09386        -0.019543      0.047860      0.112102
      2.05300      4.05369     -1.38430        -0.012461      0.012637      0.114669
      2.05300      9.45650     -1.38430        -0.020974      0.042028      0.079989
      9.89096      1.35229     -6.86246         0.048635     -0.001124      0.107328
      9.89096      6.75509      4.09386         0.042548      0.011590      0.117338
      9.89096      1.35229     -1.38430         0.045428      0.012930      0.107653
      9.89096      6.75509     -1.38430         0.039839      0.022720      0.090674
      2.05300      1.34911     -9.60154        -0.183470     -0.040454      0.107472
      2.05300      6.75192      1.35478        -0.025799     -0.010224      0.110479
      2.05300      1.34911     -4.12338        -0.027418     -0.008496      0.111393
      2.05300      6.75192     -4.12338        -0.029368     -0.005137      0.111220
      4.67111      4.09233      1.63549        -0.012460      0.004604     -0.014278
      4.67111      9.49513      1.63549        -0.011789      0.007176     -0.014002
      4.67111      4.09233     -3.84267        -0.008123      0.006542     -0.013433
      4.67111      9.49513     -3.84267        -0.019626      0.006777     -0.010664
      7.27286     -1.39093     -6.58175         0.005407     -0.009247      0.007293
      7.27286      4.01188     -6.58175         0.006789     -0.006766     -0.013260
      7.27286     -1.39093     -1.10359        -0.011568     -0.015087     -0.063310
      7.27286      4.01188     -1.10359         0.006609     -0.005089     -0.015452
      7.27286      1.39093     -9.32083        -0.018095      0.068564     -0.006384
      7.27286      6.79373      1.63549         0.003531      0.009684     -0.015834
      7.27286      1.39093     -3.84267         0.001456      0.014945     -0.016586
      7.27286      6.79373     -3.84267         0.005539     -0.009059     -0.010877
      4.67111      1.31047     -6.58175        -0.007578     -0.010793     -0.015119
      4.67111      6.71328     -6.58175        -0.006368     -0.013275     -0.014863
      4.67111      1.31047     -1.10359        -0.009896     -0.010739     -0.012294
      4.67111      6.71328     -1.10359        -0.005316     -0.012830     -0.014463
 -----------------------------------------------------------------------------------
    total drift:                                0.000199      0.002421     -0.011355
```

## Frequencies at the wave vectors that the supercell holds, in THz

(0.250, 0.500, 0.000): 1.03 1.03 1.04 1.04 1.46 1.46 1.54 1.54 1.85 1.85 1.97 1.97 2.94 2.94 3.13 3.13 3.65 3.65 3.74 3.74 4.55 4.55 4.98 4.98 5.71 5.71 5.90 5.90 6.27 6.27 6.94 6.94 7.08 7.08 7.61 7.61 7.76 7.76 8.77 8.77 8.94 8.94 9.63 9.63 9.70 9.70 10.34 10.34 11.19 11.19 11.68 11.68 12.25 12.25 12.72 12.72 14.74 14.74 15.32 15.32 17.58 17.58 18.02 18.02 19.67 19.67 19.88 19.88 25.50 25.50 25.64 25.64

(0.500, 0.000, 0.000): 1.08 1.10 1.27 1.27 1.27 1.40 1.58 1.58 1.74 1.89 1.92 1.92 2.76 2.96 3.50 3.54 3.55 4.10 4.14 4.19 4.37 4.56 4.61 4.89 4.95 5.15 5.70 5.89 6.52 6.78 6.80 6.94 6.94 7.06 7.40 7.61 7.76 8.29 8.36 8.45 8.46 8.64 8.87 8.95 9.73 10.13 10.33 10.81 10.90 11.08 12.02 12.08 12.18 12.37 12.50 12.76 14.34 14.85 15.13 15.64 17.92 18.65 18.80 18.94 19.48 19.49 19.93 19.94 25.17 25.37 25.73 25.93
